# The study of a defect for S1: Se4Si3Cl4

Its self-consistent runs, the preliminary ones and those for corrections included. Energies and band edges depend on the cutoff and k-points, and different programs and functionals share no zero. A gap that is reported also takes in k-points off these meshes
| Program | Functional | Cutoff (eV) | Cell | Å³/atom | k-points | Energy (eV) | Band edges on its mesh (eV) | Pressure (GPa) | Largest force (eV/Å) |
| --- | --- | --- | --- | --- | --- | --- | --- | --- | --- |
| Our DFT code | r2scan+rvv10 | 500 | Si6Se8Cl8 | 27.720 | 10 | −56329.35491 | 3.1159 6.1272 | −0.001 | 0.0488 |
| Our DFT code | r2scan+rvv10 | 500 | Si6Se8Cl8 | 27.531 | 10 | −56329.36023 | 3.1891 6.1422 | 0.000 | 0.0002 |
| Our DFT code | r2scan+rvv10 | 500 | Si6Se8Cl8 | 27.531 | 31 | −56329.36104 | 3.2138 6.1412 | −0.000 | 0.0010 |
| Our DFT code | r2scan (the frozen core as stored) | 500 | Si6Se8Cl8 | 27.531 | 10 | −56348.08408 | 3.1997 6.1721 | 0.523 | 0.0667 |
| Our DFT code | r2scan (the frozen core as stored) | 500 | Si6Se8Cl8 | 27.531 | 31 | −56348.08484 | 3.2240 6.1709 | 0.522 | 0.0666 |
| Our DFT code | r2scan (the frozen core as stored) | 500 | Si6Se8Cl8 | 27.531 | 31 | −56348.08484 | 3.2240 6.1709 |  |  |
| Our DFT code | hse06 (the frozen core as stored) | 500 | Si6Se8Cl8 | 27.531 | 6 | −56241.74473 | 2.8222 6.3837 |  |  |
| Our DFT code | r2scan (the frozen core as stored) | 500 | Si6Se8Cl8 | 27.531 | 20 | −56348.08472 | 3.2043 6.2333 | 0.522 | 0.0666 |
| VASP | r2scan | 330 | Si6Se8Cl8 | 27.531 | 20 | −235.82722 |  | 0.450 | 0.0953 |
| VASP | r2scan+rvv10 | 330 | Si6Se8Cl8 | 27.531 | 20 | −232.19145 |  | −0.082 | 0.0455 |
| Our DFT code | r2scan | 500 | Si6Se8Cl8 | 27.531 | 10 | −56348.09668 | 3.2038 6.1804 | 0.592 | 0.0490 |
| Our DFT code | r2scan | 500 | Si6Se8Cl8 | 27.531 | 31 | −56348.09744 | 3.2280 6.1793 | 0.591 | 0.0483 |
| Our DFT code | r2scan | 500 | Si6Se8Cl8 | 27.531 | 10 | −56348.09668 | 3.2038 6.1804 |  |  |
| VASP | r2scan+rvv10 | 330 | Se3 | 29.201 | 38 | −42.45090 |  | −0.682 | 0.0596 |
| VASP | r2scan+rvv10 | 330 | Si2 | 20.168 | 22 | −17.40249 |  | −0.730 | 0.0000 |
| Our DFT code | r2scan+rvv10 (spin) | 500 | Si4Cl16 | 35.023 | 8 | −19908.50470 | −2.1457 4.1202 | −0.725 | 0.0626 |
| Our DFT code | r2scan+rvv10 | 500 | Si4Cl16 | 27.359 | 6 | −19908.99155 | −0.2159 5.9998 | −0.027 | 0.0396 |
| Our DFT code | r2scan+rvv10 | 500 | Si4Cl16 | 27.384 | 6 | −19908.99242 | −0.2630 5.9954 | 0.002 | 0.0054 |
| Our DFT code | r2scan+rvv10 | 500 | Si4Cl16 | 27.384 | 28 | −19908.99274 | −0.2353 5.9953 | 0.002 | 0.0054 |
| Our DFT code | r2scan+rvv10 (spin) | 500 | Si4Se8 | 28.550 | 14 | −46374.91010 | 3.8923 6.7499 | −0.644 | 0.0565 |
| Our DFT code | r2scan+rvv10 | 500 | Si4Se8 | 26.751 | 9 | −46374.98345 | 4.6663 7.4174 | −0.075 | 0.0312 |
| Our DFT code | r2scan+rvv10 | 500 | Si4Se8 | 26.598 | 9 | −46374.98595 | 4.7342 7.4700 | −0.007 | 0.0026 |
| Our DFT code | r2scan+rvv10 | 500 | Si4Se8 | 26.598 | 44 | −46374.98987 | 4.7450 7.3357 | −0.010 | 0.0036 |

Its other runs
| Program | Run | Functional | Cutoff or basis | Atoms | k-mesh | Charge | Energy (eV) | Levels round the gap (eV) |
| --- | --- | --- | --- | --- | --- | --- | --- | --- |
| VASP | supercell | pbesol | 300 eV | 66 | one point |  | −294.97430 | 1.365 1.390 4.087 4.244 |
| VASP | supercell | pbesol | 300 eV | 66 | one point | +1 | −295.55618 | 1.231 1.289 3.633 3.848 |
| VASP | supercell | pbesol | 300 eV | 66 | one point | +1 | −295.57012 | 1.231 1.278 3.617 3.864 |
| VASP | supercell | pbesol | 300 eV | 66 | one point | +1 | −295.48377 | 1.218 1.286 3.579 3.704 |
| VASP | supercell | pbesol | 300 eV | 66 | one point | -1 | −289.45316 | 1.931 2.863 4.132 4.270 |
| VASP | supercell | pbesol | 300 eV | 66 | one point | -1 | −289.93182 | 1.743 1.825 3.959 4.209 |
| VASP | supercell | pbesol | 300 eV | 66 | one point | -1 | −289.90130 | 1.631 1.690 3.980 4.202 |
| VASP | supercell | pbesol | 300 eV | 66 | one point | -1 | −290.11569 | 1.907 2.160 4.158 4.292 |
| VASP | supercell | pbesol | 300 eV | 66 | one point | -1 | −289.62395 | 1.716 2.631 4.153 4.319 |
| VASP | supercell | pbesol | 300 eV | 66 | one point | +1 | −295.47624 | 1.261 1.298 3.488 3.734 |
| VASP | supercell | pbesol | 300 eV | 66 | one point |  | −292.52011 | 1.407 2.564 4.103 4.265; 1.374 1.429 3.259 4.110 |
| VASP | supercell | pbesol | 300 eV | 66 | one point |  | −292.44265 | 1.506 2.451 4.029 4.177; 1.395 1.557 2.938 4.050 |
| VASP | supercell | pbesol | 300 eV | 66 | one point |  | −292.52011 | 1.416 2.577 4.113 4.269; 1.385 1.439 3.271 4.120 |
| VASP | supercell | r2scan+rvv10 | 330 eV | 66 | one point |  | −696.53460 | 1.112 1.131 4.254 4.455 |
| VASP | supercell | r2scan+rvv10 | 330 eV | 66 | one point | +1 | −690.51114 | 0.978 1.022 3.817 4.009 |
| VASP | supercell | r2scan+rvv10 | 330 eV | 66 | one point | -1 | −685.13017 | 1.678 1.978 4.348 4.481 |
| VASP | supercell | r2scan+rvv10 | 330 eV | 66 | one point |  | −687.61463 | 1.134 2.315 4.284 4.470; 1.113 1.155 3.676 4.295 |
| VASP | supercell | pbesol | 300 eV | 66 | one point |  | −294.97167 | 1.357 1.384 4.080 4.238 |
